# A search for the full decomposition for F2-1: Cs15Na3Nb2V2AsPO24

Its self-consistent runs, the preliminary ones and those for corrections included. Energies and band edges depend on the cutoff and k-points, and different programs and functionals share no zero
| Program | Functional | Cutoff (eV) | Cell | Å³/atom | k-points | Energy (eV) | Pressure (GPa) | Largest force (eV/Å) |
| --- | --- | --- | --- | --- | --- | --- | --- | --- |
| VASP | r2scan+rvv10 (spin) | 500 | Cs12As4O16 | 23.430 | 5 | −525.66112 |  | 0.0414 |
| VASP | r2scan+rvv10 | 600 | Cs12As4O16 | 22.895 | 3 | −525.65860 | 0.043 | 0.0133 |
| VASP | r2scan+rvv10 | 600 | Cs12As4O16 | 22.895 | 12 | −525.66945 | 0.017 | 0.0095 |
| VASP | r2scan+rvv10 (spin) | 500 | Cs12Nb4O16 | 24.878 | 5 | −588.49510 |  | 0.0682 |
| VASP | r2scan+rvv10 | 600 | Cs12Nb4O16 | 24.163 | 4 | −588.59347 | 0.009 | 0.0232 |
| VASP | r2scan+rvv10 | 600 | Cs12Nb4O16 | 24.163 | 12 | −588.59576 | 0.011 | 0.0218 |
| VASP | r2scan+rvv10 (spin) | 500 | Cs4Na2P2O8 | 18.113 | 10 | −214.51287 |  | 0.0725 |
| VASP | r2scan+rvv10 | 600 | Cs4Na2P2O8 | 17.588 | 6 | −214.56288 | −0.027 | 0.0386 |
| VASP | r2scan+rvv10 | 600 | Cs4Na2P2O8 | 17.588 | 25 | −214.56293 | −0.001 | 0.0360 |
| VASP | r2scan+rvv10 (spin) | 500 | Cs4Na2V2O8 | 19.422 | 8 | −228.26300 |  | 0.3905 |
| VASP | r2scan+rvv10 | 600 | Cs4Na2V2O8 | 18.860 | 6 | −228.35001 | −0.008 | 0.0118 |
| VASP | r2scan+rvv10 | 600 | Cs4Na2V2O8 | 18.860 | 25 | −228.34978 | 0.032 | 0.0112 |
| VASP | r2scan+rvv10 (spin) | 500 | Na6As2 | 24.730 | 8 | −52.66146 |  | 0.0058 |
| VASP | r2scan+rvv10 | 600 | Na6As2 | 24.196 | 8 | −52.67333 | 0.001 | 0.0023 |
| VASP | r2scan+rvv10 | 600 | Na6As2 | 24.196 | 21 | −52.70258 | 0.086 | 0.0037 |
| VASP | r2scan+rvv10 (spin) | 500 | Nb2V4P2 | 14.175 | 15 | −139.05623 |  | 0.1518 |
| VASP | r2scan+rvv10 | 600 | Nb2V4P2 | 13.916 | 23 | −139.18475 | 0.017 | 0.0045 |
| VASP | r2scan+rvv10 (spin) | 500 | Nb2V4P2 | 13.916 | 52 | −139.09832 |  | 0.0817 |
| VASP | r2scan+rvv10 | 500 | Nb2V4P2 | 13.916 | 52 | −139.09832 |  | 0.0810 |
| VASP | r2scan+rvv10 (spin) | 500 | Nb2V4P2 | 13.916 | 52 | −139.09832 |  | 0.0799 |
| VASP | r2scan+rvv10 (spin) | 500 | Nb2V4P2 | 13.916 | 52 | −139.09832 |  | 0.0795 |
| VASP | r2scan+rvv10 | 600 | Nb2V4P2 | 13.916 | 88 | −139.18832 | −0.022 | 0.0696 |
| VASP | r2scan+rvv10 (spin) | 500 | Nb24As8 | 17.356 | 5 | −753.25808 |  | 0.2193 |
| VASP | r2scan+rvv10 | 600 | Nb24As8 | 17.238 | 7 | −753.68097 | 0.023 | 0.0109 |
| VASP | r2scan+rvv10 (spin) | 500 | Nb24As8 | 17.238 | 12 | −753.38140 |  | 0.0415 |
| VASP | r2scan+rvv10 | 500 | Nb24As8 | 17.238 | 12 | −753.38146 |  | 0.0454 |
| VASP | r2scan+rvv10 | 600 | Nb24As8 | 17.238 | 18 | −753.71720 | 0.089 | 0.0452 |
| VASP | r2scan+rvv10 (spin) | 500 | Cs19Na1 | 111.173 | 4 | −502.02627 |  | 0.0292 |
| VASP | r2scan+rvv10 (spin) | 500 | Cs5Na1 | 99.278 | 6 | −134.48351 |  | 0.0125 |
| VASP | r2scan+rvv10 | 600 | Cs5Na1 | 100.577 | 6 | −134.48692 | 0.006 | 0.0024 |
| VASP | r2scan+rvv10 | 600 | Cs5Na1 | 100.577 | 16 | −134.47672 | 0.027 | 0.0175 |
| VASP | r2scan+rvv10 (spin) | 500 | As2Cs2Na4 | 33.697 | 10 | −98.34089 |  | 0.0560 |
| VASP | r2scan+rvv10 | 600 | As2Cs2Na4 | 32.980 | 10 | −98.35002 | 0.020 | 0.0137 |
| VASP | r2scan+rvv10 | 600 | As2Cs2Na4 | 32.980 | 20 | −98.37567 | 0.027 | 0.0222 |
| VASP | r2scan+rvv10 (spin) | 500 | Na1Cs4 | 97.651 | 6 | −108.27308 |  | 0.0783 |
| VASP | r2scan+rvv10 | 600 | Na1Cs4 | 98.594 | 6 | −108.29019 | 0.000 | 0.0011 |
| VASP | r2scan+rvv10 | 600 | Na1Cs4 | 98.594 | 21 | −108.22651 | −0.019 | 0.0450 |
| VASP | r2scan+rvv10 (spin) | 500 | Nb24P8 | 16.377 | 6 | −716.39032 |  | 0.1385 |
| VASP | r2scan+rvv10 | 600 | Nb24P8 | 16.327 | 8 | −716.82224 | −0.023 | 0.0242 |
| VASP | r2scan+rvv10 (spin) | 500 | Nb24P8 | 16.327 | 15 | −716.43599 |  | 0.0407 |
| VASP | r2scan+rvv10 | 500 | Nb24P8 | 16.327 | 15 | −716.43602 |  | 0.0390 |
| VASP | r2scan+rvv10 | 600 | Nb24P8 | 16.327 | 18 | −716.80371 | −0.054 | 0.0367 |
| VASP | r2scan+rvv10 (spin) | 500 | Nb2V4 | 15.120 | 8 | −115.24966 |  | 0.0000 |
| VASP | r2scan+rvv10 (spin) | 600 | Nb2V4 | 14.977 | 10 | −115.37142 | 0.124 | 0.0000 |
| VASP | r2scan+rvv10 | 500 | Nb2V4 | 14.977 | 20 | −115.28448 |  | 0.0000 |
| VASP | r2scan+rvv10 (spin) | 500 | Nb2V4 | 14.977 | 20 | −115.28452 |  | 0.0000 |
| VASP | r2scan+rvv10 (spin) | 500 | Nb2V4 | 14.977 | 20 | −115.28459 |  | 0.0000 |
| VASP | r2scan+rvv10 (spin) | 500 | Nb2V4 | 14.977 | 40 | −115.28445 |  | 0.0000 |
| VASP | r2scan+rvv10 (spin) | 500 | Nb4V8 | 14.977 | 32 | −230.55526 |  | 0.0020 |
| VASP | r2scan+rvv10 (spin) | 500 | Nb2V4 | 14.977 | 22 | −115.27855 |  | 0.0000 |
| VASP | r2scan+rvv10 (spin) | 500 | Nb2V4 | 14.977 | 22 | −115.27933 |  | 0.0000 |
| VASP | r2scan+rvv10 (spin) | 600 | Nb2V4 | 14.977 | 29 | −115.34941 | 0.086 | 0.0000 |
| VASP | r2scan+rvv10 (spin) | 500 | Nb4V4P4 | 14.054 | 12 | −214.40661 |  | 0.1666 |
| VASP | r2scan+rvv10 | 600 | Nb4V4P4 | 13.867 | 18 | −214.54812 | −0.004 | 0.0015 |
| VASP | r2scan+rvv10 (spin) | 500 | Nb4V4P4 | 13.867 | 36 | −214.38655 |  | 0.0700 |
| VASP | r2scan+rvv10 | 500 | Nb4V4P4 | 13.867 | 36 | −214.38655 |  | 0.0714 |
| VASP | r2scan+rvv10 | 600 | Nb4V4P4 | 13.867 | 60 | −214.53359 | 0.035 | 0.0688 |
